# A search for the whole electrode reaction for S1: NaCr3Cl8O

Its self-consistent runs, the preliminary ones and those for corrections included. Energies and band edges depend on the cutoff and k-points, and different programs and functionals share no zero
| Program | Functional | Cutoff (eV) | Cell | Å³/atom | k-points | Energy (eV) | Pressure (GPa) | Largest force (eV/Å) |
| --- | --- | --- | --- | --- | --- | --- | --- | --- |
| VASP | r2scan+rvv10 (spin) | 500 | Cr2Cl6 | 23.656 | 5 | −79.96390 |  | 0.0427 |
| VASP | r2scan+rvv10 (spin) | 600 | Cr2Cl6 | 22.090 | 5 | −80.05517 | 0.006 | 0.0027 |
| VASP | r2scan+rvv10 | 500 | Cr2Cl6 | 22.090 | 5 | −74.74173 |  | 0.5082 |
| VASP | r2scan+rvv10 (spin) | 500 | Cr2Cl6 | 22.090 | 5 | −80.00688 |  | 0.0051 |
| VASP | r2scan+rvv10 (spin) | 500 | Cr2Cl6 | 22.090 | 5 | −79.98528 |  | 0.0213 |
| VASP | r2scan+rvv10 (spin) | 500 | Cr4Cl12 | 22.090 | 4 | −160.01402 |  | 0.0095 |
| VASP | r2scan+rvv10 (spin) | 500 | Cr2Cl6 | 22.090 | 8 | −80.00794 |  | 0.0037 |
| VASP | r2scan+rvv10 (spin) | 500 | Cr4Cl12 | 22.090 | 4 | −159.97103 |  | 0.0204 |
| VASP | r2scan+rvv10 (spin) | 600 | Cr2Cl6 | 22.090 | 23 | −80.05476 | 0.098 | 0.0023 |
| VASP | r2scan+rvv10 (spin) | 500 | Na1Cl1 | 21.943 | 10 | −13.30872 |  | 0.0000 |
| VASP | r2scan+rvv10 | 600 | Na1Cl1 | 21.407 | 8 | −13.31157 | 0.001 | 0.0000 |
| VASP | r2scan+rvv10 | 600 | Na1Cl1 | 21.407 | 22 | −13.31332 | 0.087 | 0.0000 |
| VASP | r2scan+rvv10 (spin) | 500 | Cr4O6 | 9.773 | 13 | −125.14555 |  | 0.0436 |
| VASP | r2scan+rvv10 (spin) | 600 | Cr4O6 | 9.686 | 10 | −125.20748 | 0.102 | 0.0005 |
| VASP | r2scan+rvv10 | 500 | Cr4O6 | 9.686 | 13 | −117.00098 |  | 1.2994 |
| VASP | r2scan+rvv10 (spin) | 500 | Cr4O6 | 9.686 | 13 | −125.14691 |  | 0.0029 |
| VASP | r2scan+rvv10 (spin) | 500 | Cr4O6 | 9.686 | 13 | −125.13954 |  | 0.4577 |
| VASP | r2scan+rvv10 (spin) | 500 | Cr4O6 | 9.686 | 13 | −125.25606 |  | 0.2017 |
| VASP | r2scan+rvv10 (spin) | 500 | Cr4O6 | 9.686 | 13 | −125.39213 |  | 0.3998 |
| VASP | r2scan+rvv10 (spin) | 500 | Cr8O12 | 9.686 | 16 | −250.62409 |  | 0.5019 |
| VASP | r2scan+rvv10 (spin) | 600 | Cr4O6 | 9.569 | 10 | −125.51719 | 0.011 | 0.0075 |
| VASP | r2scan+rvv10 (spin) | 600 | Cr8O12 | 9.587 | 8 | −250.88161 | 0.012 | 0.0080 |
| VASP | r2scan+rvv10 (spin) | 500 | Li1Cl1 | 16.998 | 10 | −14.03082 |  | 0.0000 |
| VASP | r2scan+rvv10 | 600 | Li1Cl1 | 16.451 | 10 | −14.03993 | −0.006 | 0.0000 |
| VASP | r2scan+rvv10 | 600 | Li1Cl1 | 16.451 | 35 | −14.04104 | 0.012 | 0.0000 |
| VASP | r2scan+rvv10 (spin) | 500 | Li2O1 | 7.961 | 16 | −19.90133 |  | 0.0000 |
| VASP | r2scan+rvv10 | 600 | Li2O1 | 7.968 | 10 | −19.90801 | 0.002 | 0.0000 |
| VASP | r2scan+rvv10 | 600 | Li2O1 | 7.968 | 35 | −19.90823 | 0.003 | 0.0000 |
| VASP | r2scan+rvv10 (spin) | 500 | Cr1 | 11.287 | 29 | −16.23287 |  | 0.0000 |
| VASP | r2scan+rvv10 | 600 | Cr1 | 11.220 | 72 | −16.24287 | 0.276 | 0.0000 |
| VASP | r2scan+rvv10 (spin) | 500 | Cr1 | 11.220 | 145 | −16.23006 |  | 0.0000 |
| VASP | r2scan+rvv10 | 500 | Cr1 | 11.220 | 145 | −16.23006 |  | 0.0000 |
| VASP | r2scan+rvv10 (spin) | 500 | Cr2 | 11.220 | 85 | −32.76103 |  | 0.0000 |
| VASP | r2scan+rvv10 (spin) | 500 | Cr2 | 11.220 | 333 | −32.45918 |  | 0.0000 |
| VASP | r2scan+rvv10 (spin) | 500 | Cr4 | 11.220 | 45 | −64.91827 |  | 0.0000 |
| VASP | r2scan+rvv10 (spin) | 500 | Cr4 | 11.220 | 115 | −64.92088 |  | 0.0002 |
| VASP | r2scan+rvv10 (spin) | 500 | Cr1 | 12.804 | 120 | −16.06865 |  | 0.0000 |
| VASP | r2scan+rvv10 (spin) | 500 | Cr2 | 12.804 | 70 | −32.92302 |  | 0.0000 |
| VASP | r2scan+rvv10 (spin) | 500 | Cr1 | 12.804 | 125 | −16.07335 |  | 0.0000 |
| VASP | r2scan+rvv10 (spin) | 600 | Cr2 | 12.816 | 44 | −32.94924 | −0.130 | 0.0000 |
| VASP | r2scan+rvv10 (spin) | 600 | Cr2 | 12.816 | 168 | −32.94985 | −0.245 | 0.0000 |
| VASP | r2scan+rvv10 (spin) | 500 | Cr1 | 12.816 | 120 | −16.06650 |  | 0.0000 |
| VASP | r2scan+rvv10 (spin) | 500 | Cr2 | 12.816 | 70 | −32.92279 |  | 0.0000 |
| VASP | r2scan+rvv10 (spin) | 500 | Cr1 | 12.816 | 125 | −16.07122 |  | 0.0000 |
| VASP | r2scan+rvv10 (spin) | 500 | Cr2 | 12.816 | 333 | −32.14681 |  | 0.0000 |
| VASP | r2scan+rvv10 (spin) | 500 | Cr1 | 12.816 | 145 | −16.07361 |  | 0.0000 |
